# A search for the voltage window for S9: RbYbAu3

Its self-consistent runs, the preliminary ones and those for corrections included. Energies and band edges depend on the cutoff and k-points, and different programs and functionals share no zero
| Program | Functional | Cutoff (eV) | Cell | Å³/atom | k-points | Energy (eV) | Pressure (GPa) | Largest force (eV/Å) |
| --- | --- | --- | --- | --- | --- | --- | --- | --- |
| VASP | r2scan+rvv10 (spin) | 500 | Au2Rb2 | 35.969 | 12 | −131.64903 |  | 0.1670 |
| VASP | r2scan+rvv10 | 600 | Au2Rb2 | 34.799 | 12 | −131.68520 | −0.026 | 0.0050 |
| VASP | r2scan+rvv10 | 600 | Au2Rb2 | 34.799 | 45 | −131.68785 | −0.046 | 0.0124 |
| VASP | r2scan+rvv10 | 600 | Au2Rb2 | 34.799 | 37 | −131.68791 | −0.047 | 0.0131 |
| VASP | r2scan+rvv10 (spin) | 500 | Yb1Au2 | 20.716 | 12 | −136.00201 |  | 0.0338 |
| VASP | r2scan+rvv10 (spin) | 600 | Yb1Au2 | 20.397 | 21 | −136.04931 | −0.064 | 0.0077 |
| VASP | r2scan+rvv10 | 500 | Yb1Au2 | 20.397 | 48 | −135.97342 |  | 0.0599 |
| VASP | r2scan+rvv10 (spin) | 500 | Yb1Au2 | 20.397 | 48 | −135.98494 |  | 0.0598 |
| VASP | r2scan+rvv10 (spin) | 500 | Yb2Au4 | 20.397 | 50 | −271.95906 |  | 0.0762 |
| VASP | r2scan+rvv10 (spin) | 500 | Yb1Au2 | 20.397 | 50 | −135.97830 |  | 0.0751 |
| VASP | r2scan+rvv10 (spin) | 500 | Yb2Au4 | 20.397 | 30 | −271.96956 |  | 0.0782 |
| VASP | r2scan+rvv10 (spin) | 500 | Yb1Au2 | 20.397 | 46 | −135.98287 |  | 0.0839 |
| VASP | r2scan+rvv10 (spin) | 600 | Yb1Au2 | 20.397 | 180 | −136.01362 | −0.119 | 0.0552 |
| VASP | r2scan+rvv10 (spin) | 500 | Rb1Au1 | 34.574 | 10 | −65.80249 |  | 0.0000 |
| VASP | r2scan+rvv10 | 600 | Rb1Au1 | 32.938 | 8 | −65.80132 | 0.039 | 0.0000 |
| VASP | r2scan+rvv10 | 600 | Rb1Au1 | 32.938 | 28 | −65.80890 | −0.032 | 0.0000 |
| VASP | r2scan+rvv10 (spin) | 500 | Li1Au1 | 15.199 | 14 | −54.50392 |  | 0.0000 |
| VASP | r2scan+rvv10 | 600 | Li1Au1 | 14.588 | 35 | −54.48693 | 0.071 | 0.0000 |
| VASP | r2scan+rvv10 (spin) | 500 | Li1Au1 | 14.588 | 60 | −54.48922 |  | 0.0000 |
| VASP | r2scan+rvv10 | 500 | Li1Au1 | 14.588 | 60 | −54.48922 |  | 0.0000 |
| VASP | r2scan+rvv10 | 600 | Li1Au1 | 14.588 | 140 | −54.50155 | −0.257 | 0.0000 |
| VASP | r2scan+rvv10 (spin) | 500 | Rb20Au12 | 40.743 | 3 | −916.86136 |  | 0.1294 |
| VASP | r2scan+rvv10 (spin) | 600 | Rb20Au12 | 39.661 | 4 | −917.53707 | 0.002 | 0.0031 |
| VASP | r2scan+rvv10 (spin) | 500 | Rb20Au12 | 39.661 | 6 | −917.38961 |  | 0.0088 |
| VASP | r2scan+rvv10 | 500 | Rb20Au12 | 39.661 | 6 | −917.38961 |  | 0.0104 |
| VASP | r2scan+rvv10 | 600 | Rb20Au12 | 39.661 | 12 | −917.45736 | 0.019 | 0.0067 |
| VASP | r2scan+rvv10 (spin) | 500 | Au4Rb5 | 37.037 | 9 | −279.25086 |  | 0.0781 |
| VASP | r2scan+rvv10 | 600 | Au4Rb5 | 36.150 | 12 | −279.25551 | 0.024 | 0.0079 |
| VASP | r2scan+rvv10 (spin) | 500 | Au4Rb5 | 36.150 | 31 | −279.26660 |  | 0.0230 |
| VASP | r2scan+rvv10 | 500 | Au4Rb5 | 36.150 | 31 | −279.26660 |  | 0.0216 |
| VASP | r2scan+rvv10 | 600 | Au4Rb5 | 36.150 | 57 | −279.28833 | −0.003 | 0.0193 |
| VASP | r2scan+rvv10 (spin) | 500 | Au4Li2Yb2 | 20.015 | 8 | −280.87694 |  | 0.0030 |
| VASP | r2scan+rvv10 | 600 | Au4Li2Yb2 | 19.840 | 10 | −281.03831 | −0.158 | 0.0010 |
| VASP | r2scan+rvv10 (spin) | 500 | Au4Li2Yb2 | 19.840 | 24 | −280.94873 |  | 0.0439 |
| VASP | r2scan+rvv10 | 500 | Au4Li2Yb2 | 19.840 | 24 | −280.94866 |  | 0.0432 |
| VASP | r2scan+rvv10 | 600 | Au4Li2Yb2 | 19.840 | 36 | −281.05359 | 0.792 | 0.0236 |
| VASP | r2scan+rvv10 (spin) | 500 | Li4Au4 | 15.108 | 16 | −217.91451 |  | 0.0724 |
| VASP | r2scan+rvv10 | 600 | Li4Au4 | 14.692 | 22 | −218.10104 | −0.101 | 0.0053 |
| VASP | r2scan+rvv10 (spin) | 500 | Li4Au4 | 14.692 | 50 | −217.95682 |  | 0.0132 |
| VASP | r2scan+rvv10 | 500 | Li4Au4 | 14.692 | 50 | −217.95683 |  | 0.0132 |
| VASP | r2scan+rvv10 | 600 | Li4Au4 | 14.692 | 88 | −217.99961 | −0.555 | 0.0069 |
| VASP | r2scan+rvv10 (spin) | 500 | Rb10Au8 | 37.801 | 6 | −558.58073 |  | 0.0644 |
| VASP | r2scan+rvv10 | 600 | Rb10Au8 | 36.945 | 6 | −558.68213 | 0.019 | 0.0082 |
| VASP | r2scan+rvv10 (spin) | 500 | Rb10Au8 | 36.945 | 14 | −558.58756 |  | 0.0167 |
| VASP | r2scan+rvv10 | 500 | Rb10Au8 | 36.945 | 14 | −558.58756 |  | 0.0187 |
| VASP | r2scan+rvv10 | 600 | Rb10Au8 | 36.945 | 26 | −558.62278 | 0.020 | 0.0202 |
| VASP | r2scan+rvv10 (spin) | 500 | Yb6Au8 | 22.181 | 6 | −615.89331 |  | 0.0710 |
| VASP | r2scan+rvv10 | 600 | Yb6Au8 | 21.856 | 8 | −616.20529 | 0.053 | 0.0143 |
| VASP | r2scan+rvv10 (spin) | 500 | Yb6Au8 | 21.856 | 22 | −616.05676 |  | 0.0554 |
| VASP | r2scan+rvv10 | 500 | Yb6Au8 | 21.856 | 22 | −616.05686 |  | 0.0639 |
| VASP | r2scan+rvv10 | 600 | Yb6Au8 | 21.856 | 32 | −616.24441 | −0.102 | 0.0573 |
